# A search for the whole electrode reaction for S38: Ag4B2OF8

Its self-consistent runs, the preliminary ones and those for corrections included. Energies and band edges depend on the cutoff and k-points, and different programs and functionals share no zero
| Program | Functional | Cutoff (eV) | Cell | Å³/atom | k-points | Energy (eV) | Pressure (GPa) | Largest force (eV/Å) |
| --- | --- | --- | --- | --- | --- | --- | --- | --- |
| VASP | r2scan+rvv10 (spin) | 500 | Ag2F1 | 14.834 | 24 | −42.90805 |  | 0.1391 |
| VASP | r2scan+rvv10 | 600 | Ag2F1 | 14.563 | 28 | −42.88066 | 0.032 | 0.0129 |
| VASP | r2scan+rvv10 (spin) | 500 | Ag2F1 | 14.563 | 69 | −42.87838 |  | 0.0071 |
| VASP | r2scan+rvv10 | 500 | Ag2F1 | 14.563 | 69 | −42.87837 |  | 0.0102 |
| VASP | r2scan+rvv10 (spin) | 500 | Ag2F1 | 14.563 | 69 | −42.87837 |  | 0.0152 |
| VASP | r2scan+rvv10 (spin) | 500 | Ag4F2 | 14.563 | 92 | −85.75259 |  | 0.0108 |
| VASP | r2scan+rvv10 | 600 | Ag2F1 | 14.563 | 303 | −42.91054 | −0.033 | 0.0083 |
| VASP | r2scan+rvv10 (spin) | 500 | Ag4O4 | 13.552 | 18 | −99.57934 |  | 0.1103 |
| VASP | r2scan+rvv10 | 600 | Ag4O4 | 13.213 | 18 | −99.66034 | 0.028 | 0.0141 |
| VASP | r2scan+rvv10 | 600 | Ag4O4 | 13.213 | 82 | −99.67556 | 0.003 | 0.0161 |
| VASP | r2scan+rvv10 | 600 | Ag4O4 | 13.213 | 56 | −99.67621 | −0.004 | 0.0181 |
| VASP | r2scan+rvv10 (spin) | 500 | Ag4B4F16 | 11.825 | 10 | −209.75626 |  | 0.1112 |
| VASP | r2scan+rvv10 | 600 | Ag4B4F16 | 11.425 | 6 | −209.84286 | −0.030 | 0.0117 |
| VASP | r2scan+rvv10 | 600 | Ag4B4F16 | 11.425 | 24 | −209.84324 | −0.037 | 0.0128 |
| VASP | r2scan+rvv10 (spin) | 500 | Ag6B12O24 | 9.866 | 8 | −419.52337 |  | 0.3338 |
| VASP | r2scan+rvv10 (spin) | 600 | Ag6B12O24 | 9.762 | 8 | −419.65868 | 0.038 | 0.0097 |
| VASP | r2scan+rvv10 (spin) | 600 | Ag6B12O24 | 9.762 | 21 | −419.65899 | 0.009 | 0.0100 |
| VASP | r2scan+rvv10 | 500 | Ag6B12O24 | 9.762 | 8 | −418.48163 |  | 0.2066 |
| VASP | r2scan+rvv10 (spin) | 500 | Ag6B12O24 | 9.762 | 8 | −419.57639 |  | 0.0138 |
| VASP | r2scan+rvv10 (spin) | 500 | Ag6B12O24 | 9.762 | 8 | −419.55641 |  | 0.0181 |
| VASP | r2scan+rvv10 (spin) | 500 | Ag6B12O24 | 9.762 | 10 | −419.63341 |  | 0.0546 |
| VASP | r2scan+rvv10 (spin) | 600 | Ag6B12O24 | 9.762 | 12 | −419.71757 | −0.011 | 0.0532 |
| VASP | r2scan+rvv10 (spin) | 500 | Ag5F4 | 14.809 | 14 | −114.54464 |  | 0.1505 |
| VASP | r2scan+rvv10 | 600 | Ag5F4 | 14.059 | 25 | −114.72611 | 0.001 | 0.0154 |
| VASP | r2scan+rvv10 (spin) | 500 | Ag5F4 | 14.059 | 58 | −114.65051 |  | 0.0233 |
| VASP | r2scan+rvv10 | 500 | Ag5F4 | 14.059 | 58 | −114.65052 |  | 0.0190 |
| VASP | r2scan+rvv10 (spin) | 500 | Ag5F4 | 14.059 | 58 | −114.65051 |  | 0.0199 |
| VASP | r2scan+rvv10 (spin) | 500 | Ag5F4 | 14.059 | 58 | −114.65052 |  | 0.0220 |
| VASP | r2scan+rvv10 (spin) | 500 | Ag5F4 | 14.059 | 58 | −114.65053 |  | 0.0207 |
| VASP | r2scan+rvv10 (spin) | 500 | Ag10F8 | 14.059 | 62 | −229.32188 |  | 0.0285 |
| VASP | r2scan+rvv10 | 500 | Ag5F4 | 14.059 | 69 | −114.66126 |  | 0.0291 |
| VASP | r2scan+rvv10 (spin) | 500 | Ag5F4 | 14.059 | 58 | −114.65051 |  | 0.0213 |
| VASP | r2scan+rvv10 | 600 | Ag5F4 | 14.059 | 111 | −114.73231 | −0.037 | 0.0230 |
| VASP | r2scan+rvv10 (spin) | 500 | Ag12B12O12F24 | 11.989 | 6 | −581.14119 |  | 0.1477 |
| VASP | r2scan+rvv10 | 600 | Ag12B12O12F24 | 11.343 | 5 | −581.64852 | −0.110 | 0.0361 |
| VASP | r2scan+rvv10 | 600 | Ag12B12O12F24 | 11.343 | 13 | −581.65149 | −0.009 | 0.0353 |
| VASP | r2scan+rvv10 (spin) | 500 | B12O2 | 7.306 | 13 | −109.95421 |  | 0.0922 |
| VASP | r2scan+rvv10 | 600 | B12O2 | 7.286 | 6 | −109.97021 | 0.046 | 0.0082 |
| VASP | r2scan+rvv10 | 600 | B12O2 | 7.286 | 32 | −109.95959 | 0.060 | 0.0191 |
| VASP | r2scan+rvv10 (spin) | 500 | Li1F1 | 8.176 | 20 | −13.27824 |  | 0.0000 |
| VASP | r2scan+rvv10 | 600 | Li1F1 | 7.865 | 16 | −13.28396 | 0.098 | 0.0000 |
| VASP | r2scan+rvv10 | 600 | Li1F1 | 7.865 | 56 | −13.28395 | −0.220 | 0.0000 |
| VASP | r2scan+rvv10 (spin) | 500 | Li2B2O4 | 7.118 | 12 | −66.55183 |  | 0.0980 |
| VASP | r2scan+rvv10 | 600 | Li2B2O4 | 7.097 | 12 | −66.55927 | 0.023 | 0.0046 |
| VASP | r2scan+rvv10 | 600 | Li2B2O4 | 7.097 | 40 | −66.55925 | −0.016 | 0.0045 |
| VASP | r2scan+rvv10 (spin) | 500 | Ag4 | 17.437 | 16 | −75.00154 |  | 0.0000 |
| VASP | r2scan+rvv10 | 600 | Ag4 | 17.011 | 20 | −75.00322 | 0.082 | 0.0000 |
| VASP | r2scan+rvv10 (spin) | 500 | Ag4 | 17.011 | 48 | −74.95906 |  | 0.0000 |
| VASP | r2scan+rvv10 | 500 | Ag4 | 17.011 | 48 | −74.95906 |  | 0.0000 |
| VASP | r2scan+rvv10 | 600 | Ag4 | 17.011 | 148 | −75.04349 | −0.051 | 0.0000 |
